# Inelastic neutron scattering: Cs15Na3Nb2V2AsPO24, polymorph S599

The nominal charges in Cs15Na3Nb2V2AsPO24 are Cs +1, Na +1, Nb +5, V +5, As +5, P +5 and O -2.

Inelastic neutron scattering of polymorph S599: peaks of a powder's coherent one-phonon spectrum at 20 K, from the learned potential's phonons, averaged over Q from 2 to 10 1/Å
A peak is a bin, 1.30 meV wide, that stands over three combined standard errors above the dip between it and any higher one. The search starts after the first bin that lies wholly above 0.1 THz, and at most the ten highest are listed.
| Energy (meV) | THz | S (fm² per meV and atom) | Standard error of S over ten batches of directions |
| --- | --- | --- | --- |
| 3.2 | 0.78 | 0.2236 | ±0.0030 |
| 5.8 | 1.41 | 0.2332 | ±0.0018 |
| 13.6 | 3.29 | 0.1585 | ±0.0014 |
| 16.2 | 3.91 | 0.1526 | ±0.0019 |
| 22.7 | 5.48 | 0.0249 | ±0.0006 |
| 29.1 | 7.05 | 0.0201 | ±0.0002 |
| 39.5 | 9.55 | 0.0507 | ±0.0005 |
| 44.7 | 10.80 | 0.0256 | ±0.0002 |
| 47.3 | 11.43 | 0.0194 | ±0.0004 |
| 49.9 | 12.06 | 0.0252 | ±0.0004 |

Limits and warnings
The bars cover the sampling alone. Incoherent scattering, absorption, scattering by several phonons and the modes' widths are left out, as is which Q and E an instrument can reach.
In S599 61% of the rms force at 600 K isn't harmonic, so its values at that temperature and above are rough.
For Na in S599 47% of the rms force isn't harmonic at 300 K, so that element's motion is rough from there.
No separate long-range electric term is added to the phonons, so the splitting of longitudinal from transverse optical modes is missing at Γ and rough near it.

Wall time and hardware
The phonons, the pair distributions and the neutron spectra together, in the learned potential, for S599 (48 atoms in the cell): 67 s on one H100 and 20 CPU cores, both shared with up to five other calculations.
